# A swap for F1-1: Al5Bi2Cl21

Its self-consistent runs, the preliminary ones and those for corrections included. Energies and band edges depend on the cutoff and k-points, and different programs and functionals share no zero. A gap that is reported also takes in k-points off these meshes
| Program | Functional | Cutoff (eV) | Cell | Å³/atom | k-points | Energy (eV) | Band edges on its mesh (eV) | Pressure (GPa) | Largest force (eV/Å) |
| --- | --- | --- | --- | --- | --- | --- | --- | --- | --- |
| Our DFT code | r2scan+rvv10 | 500 | Bi4Al10Cl42 | 24.699 | 6 | −100600.69389 | 2.0645 6.1260 | 0.099 | 0.0342 |
| Our DFT code | r2scan+rvv10 | 500 | Bi4Al10Cl42 | 24.735 | 6 | −100600.69558 | 2.0519 6.1182 | 0.000 | 0.0029 |
| Our DFT code | r2scan+rvv10 | 500 | Bi4Al10Cl42 | 24.735 | 18 | −100600.69562 | 2.0452 6.0983 | 0.000 | 0.0029 |
| Our DFT code | r2scan+rvv10 | 500 | Bi8Al20Cl84 | 24.735 | 2 | −201201.37206 | 2.0277 6.1201 | −0.006 | 0.0071 |
| Our DFT code | r2scan+rvv10 (spin) | 500 | Bi8Al20Cl84 | 24.735 | 2 | −201201.37206 | 2.0277 6.1201 | −0.006 | 0.0070 |
| Our DFT code | r2scan+rvv10 | 500 | Bi8Al20Cl84 | 24.735 | 2 | −201201.33243 | 2.0824 6.1477 | 0.036 | 0.0035 |
| Our DFT code | r2scan+rvv10 (spin) | 500 | Bi8Al20Cl84 | 24.735 | 2 | −201201.33243 | 2.0823 6.1477 | 0.036 | 0.0035 |
| Our DFT code | r2scan+rvv10 (spin) | 500 | Bi8Al20Cl84 | 24.735 | 2 | −201201.33243 | 2.0824 6.1477 | 0.036 | 0.0035 |
| Our DFT code | r2scan+rvv10 | 500 | Bi8Al20Cl84 | 24.735 | 2 | −201201.31223 | 2.0514 6.1239 | 0.020 | 0.0113 |
| Our DFT code | r2scan+rvv10 (spin) | 500 | Bi8Al20Cl84 | 24.735 | 2 | −201201.31223 | 2.0514 6.1239 | 0.020 | 0.0114 |
| Our DFT code | r2scan+rvv10 | 500 | Bi4Al10Cl42 | 24.735 | 10 | −100600.69563 | 2.0385 6.0910 | 0.000 | 0.0029 |
| Our DFT code | r2scan+rvv10 | 500 | Bi4Al10Cl42 | 24.735 | 6 | −100600.69558 | 2.0519 6.1182 |  |  |
| Our DFT code | r2scan+rvv10 | 500 | Bi4Al10Cl42 | 24.735 | 4 | −100600.69528 | 2.0419 6.1182 | 0.000 | 0.0029 |
| Our DFT code | r2scan+rvv10 | 500 | Bi8Al20Cl84 | 24.735 | 6 | −201201.37278 | 2.0289 6.0881 | −0.006 | 0.0071 |
| Our DFT code | r2scan+rvv10 | 500 | Bi8Al20Cl84 | 24.735 | 6 | −201201.33323 | 2.0774 6.1247 | 0.036 | 0.0036 |
| Our DFT code | r2scan+rvv10 | 500 | Bi8Al20Cl84 | 24.735 | 6 | −201201.31289 | 2.0632 6.0955 | 0.019 | 0.0115 |
| Our DFT code | r2scan+rvv10 | 500 | Bi8Al20Cl84 | 24.735 | 2 | −201201.38968 | 2.0430 6.1171 | 0.002 | 0.0213 |
